# A search for the first reaction for S1: Ca2Sn5I2O6

Its self-consistent runs, the preliminary ones and those for corrections included. Energies and band edges depend on the cutoff and k-points, and different programs and functionals share no zero
| Program | Functional | Cutoff (eV) | Cell | Å³/atom | k-points | Energy (eV) | Pressure (GPa) | Largest force (eV/Å) |
| --- | --- | --- | --- | --- | --- | --- | --- | --- |
| VASP | r2scan+rvv10 (spin) | 500 | Sn3I6 | 40.501 | 7 | −223.63138 |  | 0.0539 |
| VASP | r2scan+rvv10 | 600 | Sn3I6 | 38.610 | 6 | −223.70672 | 0.012 | 0.0155 |
| VASP | r2scan+rvv10 | 600 | Sn3I6 | 38.610 | 20 | −223.69230 | 0.028 | 0.0307 |
| VASP | r2scan+rvv10 (spin) | 500 | Ca4Sn4O12 | 12.385 | 10 | −264.65195 |  | 0.0302 |
| VASP | r2scan+rvv10 | 600 | Ca4Sn4O12 | 12.273 | 8 | −264.67476 | −0.002 | 0.0057 |
| VASP | r2scan+rvv10 | 600 | Ca4Sn4O12 | 12.273 | 24 | −264.67769 | 0.000 | 0.0031 |
| VASP | r2scan+rvv10 (spin) | 500 | Sn5I10 | 43.650 | 4 | −372.75196 |  | 0.0657 |
| VASP | r2scan+rvv10 | 600 | Sn5I10 | 40.912 | 4 | −372.88672 | −0.012 | 0.0028 |
| VASP | r2scan+rvv10 | 600 | Sn5I10 | 40.912 | 8 | −372.89996 | 0.003 | 0.0092 |
| VASP | r2scan+rvv10 | 600 | O1H2 | 650.000 | 1 | −15.06425 | −0.002 | 0.0013 |
| VASP | r2scan+rvv10 | 600 | O1H2 | 650.000 | 1 | −15.06427 | −0.002 | 0.0012 |
| VASP | r2scan+rvv10 (spin) | 500 | H24O12 | 7.553 | 6 | −189.25167 |  | 0.1471 |
| VASP | r2scan+rvv10 | 600 | H24O12 | 7.623 | 6 | −189.36414 | 0.038 | 0.0126 |
| VASP | r2scan+rvv10 | 600 | H24O12 | 7.623 | 16 | −189.36346 | −0.243 | 0.0133 |
| VASP | r2scan+rvv10 (spin) | 500 | H24O12 | 7.799 | 6 | −189.14530 |  | 0.1302 |
| VASP | r2scan+rvv10 | 600 | H24O12 | 7.701 | 6 | −189.29033 | 0.054 | 0.0072 |
| VASP | r2scan+rvv10 | 600 | H24O12 | 7.701 | 18 | −189.29000 | −0.189 | 0.0077 |
| VASP | r2scan+rvv10 (spin) | 500 | H8O4 | 6.227 | 12 | −63.04217 |  | 0.1829 |
| VASP | r2scan+rvv10 | 600 | H8O4 | 6.064 | 12 | −63.09340 | 0.126 | 0.0226 |
| VASP | r2scan+rvv10 | 600 | H8O4 | 6.064 | 40 | −63.09294 | −0.169 | 0.0225 |
| VASP | r2scan+rvv10 (spin) | 500 | Sn2O4 | 12.091 | 15 | −83.33456 |  | 0.0493 |
| VASP | r2scan+rvv10 | 600 | Sn2O4 | 12.034 | 12 | −83.33603 | −0.226 | 0.0032 |
| VASP | r2scan+rvv10 | 600 | Sn2O4 | 12.034 | 42 | −83.34061 | −0.148 | 0.0051 |
| VASP | r2scan+rvv10 (spin) | 500 | Ca2H2I2O2 | 21.177 | 13 | −106.61901 |  | 0.1478 |
| VASP | r2scan+rvv10 | 600 | Ca2H2I2O2 | 20.617 | 9 | −106.66570 | −0.035 | 0.0105 |
| VASP | r2scan+rvv10 | 600 | Ca2H2I2O2 | 20.617 | 40 | −106.66737 | −0.088 | 0.0102 |
| VASP | r2scan+rvv10 (spin) | 500 | Sn3I6 | 43.762 | 4 | −223.64642 |  | 0.0561 |
| VASP | r2scan+rvv10 | 600 | Sn3I6 | 40.943 | 4 | −223.73034 | −0.001 | 0.0022 |
| VASP | r2scan+rvv10 | 600 | Sn3I6 | 40.943 | 10 | −223.73875 | −0.002 | 0.0064 |
| VASP | r2scan+rvv10 (spin) | 500 | Sn12O24 | 12.013 | 6 | −499.65001 |  | 0.0406 |
| VASP | r2scan+rvv10 | 600 | Sn12O24 | 11.934 | 6 | −499.66321 | 0.078 | 0.0116 |
| VASP | r2scan+rvv10 | 600 | Sn12O24 | 11.934 | 18 | −499.67825 | 0.017 | 0.0098 |
| VASP | r2scan+rvv10 (spin) | 500 | Ca4Sn4H24O24 | 8.947 | 6 | −455.29595 |  | 0.1868 |
| VASP | r2scan+rvv10 | 600 | Ca4Sn4H24O24 | 8.833 | 4 | −455.50909 | 0.008 | 0.0101 |
| VASP | r2scan+rvv10 | 600 | Ca4Sn4H24O24 | 8.833 | 18 | −455.51062 | −0.163 | 0.0112 |
| VASP | r2scan+rvv10 (spin) | 500 | Ca2H18I2O10 | 10.403 | 10 | −233.48285 |  | 0.1600 |
| VASP | r2scan+rvv10 | 600 | Ca2H18I2O10 | 10.236 | 7 | −233.65612 | −0.006 | 0.0245 |
| VASP | r2scan+rvv10 | 600 | Ca2H18I2O10 | 10.236 | 37 | −233.65812 | −0.146 | 0.0225 |
